# A pull to the peak of the stress for F1-1: LuTiFeIrPt

Its self-consistent runs, the preliminary ones and those for corrections included. Energies and band edges depend on the cutoff and k-points, and different programs and functionals share no zero
| Program | Functional | Cutoff (eV) | Cell | Å³/atom | k-points | Energy (eV) | Pressure (GPa) | Largest force (eV/Å) |
| --- | --- | --- | --- | --- | --- | --- | --- | --- |
| Our DFT code | r2scan+rvv10 (spin) | 500 | Lu4Ti4Fe4Ir4Pt4 | 16.299 | 14 | −184853.00188 | 0.680 | 0.4108 |
| Our DFT code | r2scan+rvv10 (spin) | 500 | Lu4Ti4Fe4Ir4Pt4 | 16.249 | 40 | −184853.17774 | 0.004 | 0.0007 |
| Our DFT code | r2scan+rvv10 (spin) | 500 | Lu4Ti4Fe4Ir4Pt4 | 16.249 | 75 | −184853.17321 | 0.015 | 0.0032 |
| Our DFT code | r2scan+rvv10 (spin) | 500 | Lu4Ti4Fe4Ir4Pt4 | 16.320 | 60 | −184853.15667 | −0.548 | 0.0018 |
| Our DFT code | r2scan+rvv10 (spin) | 500 | Lu4Ti4Fe4Ir4Pt4 | 16.501 | 60 | −184853.12086 | −2.459 | 0.0002 |
| Our DFT code | r2scan+rvv10 (spin) | 500 | Lu4Ti4Fe4Ir4Pt4 | 16.464 | 60 | −184853.13614 | −1.895 | 0.0005 |
| Our DFT code | r2scan+rvv10 (spin) | 500 | Lu4Ti4Fe4Ir4Pt4 | 16.302 | 60 | −184853.15749 | −0.330 | 0.0009 |
| Our DFT code | r2scan+rvv10 (spin) | 500 | Lu4Ti4Fe4Ir4Pt4 | 16.449 | 60 | −184853.06322 | −0.808 | 0.0012 |
| Our DFT code | r2scan+rvv10 (spin) | 500 | Lu4Ti4Fe4Ir4Pt4 | 16.428 | 60 | −184853.07498 | −0.413 | 0.0002 |
| Our DFT code | r2scan+rvv10 (spin) | 500 | Lu4Ti4Fe4Ir4Pt4 | 16.429 | 60 | −184853.07548 | −0.393 | 0.0008 |
| Our DFT code | r2scan+rvv10 (spin) | 500 | Lu4Ti4Fe4Ir4Pt4 | 16.353 | 60 | −184853.12936 | −0.632 | 0.0002 |
| Our DFT code | r2scan+rvv10 (spin) | 500 | Lu4Ti4Fe4Ir4Pt4 | 16.345 | 60 | −184853.12964 | −0.527 | 0.0017 |
| Our DFT code | r2scan+rvv10 (spin) | 500 | Lu4Ti4Fe4Ir4Pt4 | 16.386 | 60 | −184853.09405 | −0.546 | 0.0007 |
| Our DFT code | r2scan+rvv10 (spin) | 500 | Lu4Ti4Fe4Ir4Pt4 | 16.386 | 60 | −184853.09480 | −0.476 | 0.0001 |
| Our DFT code | r2scan+rvv10 (spin) | 500 | Lu4Ti4Fe4Ir4Pt4 | 16.386 | 60 | −184853.09486 | −0.460 | 0.0016 |
| Our DFT code | r2scan+rvv10 (spin) | 500 | Lu4Ti4Fe4Ir4Pt4 | 16.324 | 60 | −184853.14498 | −0.437 | 0.0015 |
| Our DFT code | r2scan+rvv10 (spin) | 500 | Lu4Ti4Fe4Ir4Pt4 | 16.366 | 60 | −184853.11197 | −0.554 | 0.0015 |
| Our DFT code | r2scan+rvv10 (spin) | 500 | Lu4Ti4Fe4Ir4Pt4 | 16.366 | 60 | −184853.11202 | −0.568 | 0.0012 |
